# Searches of neighbouring compositions: CoRe6Au

DFT here is VASP in r²SCAN+rVV10. “The potential” is a learned interatomic potential.

CoRe, as DFT relaxed it:
Pmma; a 4.153, b 2.596, c 4.509, α 90.0, β 90.0, γ 90.0
Co 2f 0.250 0.500 0.159
Re 2e 0.250 0.000 0.675
Co has 12 neighbours at 2.52–2.67 Å; Re has 12 neighbours at 2.54–2.67 Å.

The relaxation of CoRe on the coarser k-mesh, printed by the script:
step   energy/eV  volume/Å³  force/(eV/Å)  pressure/GPa  cycles
   1  -135.39191     49.662        0.2318         -5.99      28
   2  -135.41169     48.659        0.0274         0.463      18
   3  -135.41256     48.721        0.0024        -0.337      13
   4  -135.41238     48.686        0.0015         0.938      13
   5  -135.41248     48.714        0.0014        -0.168      14
   6  -135.41243     48.709        0.0004         0.084      15
   7  -135.42075     48.709        0.0942        -0.503      25
   8   -135.4224     48.644        0.0093        -0.203      14
   9  -135.42236     48.613        0.0033         0.207      14

VASP's OSZICAR for CoRe, on the final 13×8×7 k-mesh:
       N       E                     dE             d eps       ncg     rms          rms(c)
DAV:   1     0.975591144265E+03    0.97559E+03   -0.41473E+04 53216   0.400E+03
DAV:   2    -0.956125062062E+02   -0.10712E+04   -0.10151E+04 53256   0.137E+03
DAV:   3    -0.173067739829E+03   -0.77455E+02   -0.75424E+02 53736   0.367E+02
DAV:   4    -0.175572156955E+03   -0.25044E+01   -0.24995E+01 47728   0.464E+01
DAV:   5    -0.175628857792E+03   -0.56701E-01   -0.56637E-01 43472   0.574E+00
DAV:   6    -0.175636421845E+03   -0.75641E-02   -0.75638E-02 46072   0.336E+00    0.788E+01
DAV:   7    -0.144173626172E+03    0.31463E+02   -0.62229E+01 39536   0.354E+02    0.517E+01
DAV:   8    -0.135247291534E+03    0.89263E+01   -0.14179E+01 43560   0.207E+02    0.479E+01
DAV:   9    -0.137357195745E+03   -0.21099E+01   -0.80949E+00 45584   0.463E+01    0.188E+01
DAV:  10    -0.135560187750E+03    0.17970E+01   -0.39320E+00 50688   0.910E+01    0.104E+01
DAV:  11    -0.135406838193E+03    0.15335E+00   -0.46978E-01 47264   0.250E+01    0.761E+00
DAV:  12    -0.135430383589E+03   -0.23545E-01   -0.92643E-02 47272   0.100E+01    0.351E+00
DAV:  13    -0.135427629452E+03    0.27541E-02   -0.35227E-02 46872   0.438E+00    0.237E+00
DAV:  14    -0.135428182940E+03   -0.55349E-03   -0.28905E-03 46168   0.112E+00    0.557E-01
DAV:  15    -0.135428204158E+03   -0.21218E-04   -0.30539E-03 42248   0.197E+00    0.441E-01
DAV:  16    -0.135428247371E+03   -0.43214E-04   -0.33421E-04 50832   0.325E-01    0.143E-01
DAV:  17    -0.135428247103E+03    0.26856E-06   -0.97019E-05 48128   0.339E-01    0.431E-02
DAV:  18    -0.135428261960E+03   -0.14857E-04   -0.33250E-05 45576   0.125E-01    0.420E-02
DAV:  19    -0.135428265707E+03   -0.37474E-05   -0.67765E-06 30496   0.907E-02    0.244E-02
DAV:  20    -0.135428267547E+03   -0.18403E-05   -0.30924E-06 21008   0.792E-02    0.118E-02
DAV:  21    -0.135428267935E+03   -0.38785E-06   -0.11959E-06 19312   0.375E-02
   1 F= -.13542827E+03 E0= -.13542177E+03  d E =-.129892E-01  mag=     0.4541

CoRe2, as DFT relaxed it:
P21/m; a 5.317, b 4.265, c 7.014, α 90.0, β 100.8, γ 90.0
Co 2e 0.558 0.750 0.229
Co 2e 0.111 0.250 0.454
Re 2e 0.723 0.750 0.885
Re 2e 0.950 0.250 0.771
Re 2e 0.223 0.750 0.891
Re 2e 0.384 0.750 0.551
Co has 12 neighbours at 2.53–2.72 Å; Re has 12 neighbours at 2.53–2.72 Å.

The relaxation of CoRe2 on the coarser k-mesh, printed by the script:
step   energy/eV  volume/Å³  force/(eV/Å)  pressure/GPa  cycles
   1  -486.38968    158.611        0.2493        -5.351      54
   2  -486.43617     156.08        0.0716         0.329      47
   3  -486.43684    156.238        0.0208         0.172      25
   4  -486.43721    156.318        0.0056        -0.257      26
   5  -486.43713    156.254        0.0057        -0.152      26
   6  -486.43713    156.175        0.0062        -0.314      19
   7  -486.42131    154.857        0.0516         3.407      17
   8  -486.43665    156.063        0.0077         0.615      19
   9  -486.43705    156.137        0.0046         0.395      19
  10  -486.43717    156.158        0.0025         0.227      23
  11  -486.43716    156.166        0.0018         0.275      20
  12  -486.43739    156.282        0.0222         0.111      20
  13  -486.43732    156.299        0.0111         0.023      21
  14  -486.43461    156.299        0.1673        -0.074      43
  15  -486.44082    156.157        0.0341         0.123      16
  16  -486.42763    156.157         0.192         0.129      35
  17  -486.43679    156.301        0.0395         0.025      14
  18  -486.43724    156.297        0.0078        -0.079      14
  19  -486.43486    156.297        0.1603        -0.099      35
  20  -486.44079    156.148        0.0276         0.184      15
  21  -486.44106    156.229        0.0056        -0.228      16
  22    -486.441    156.153         0.002         0.151      20
  23  -486.44107    156.185        0.0018          0.16      19
  24  -486.44037    156.539        0.0146         -0.82      17
  25  -486.44111    156.239        0.0052         -0.19      15
  26  -486.44111     156.21        0.0023         0.129      18

VASP's OSZICAR for CoRe2, on the final 8×7×5 k-mesh:
       N       E                     dE             d eps       ncg     rms          rms(c)
DAV:   1     0.395195676046E+04    0.39520E+04   -0.11794E+05 80985   0.436E+03
DAV:   2     0.569906590835E+02   -0.38950E+04   -0.37571E+04 81280   0.152E+03
DAV:   3    -0.517258470084E+03   -0.57425E+03   -0.54231E+03 82695   0.712E+02
DAV:   4    -0.592322186648E+03   -0.75064E+02   -0.66862E+02 82695   0.220E+02
DAV:   5    -0.608474887848E+03   -0.16153E+02   -0.14494E+02 81780   0.808E+01
DAV:   6    -0.613158212696E+03   -0.46833E+01   -0.43173E+01 82740   0.424E+01    0.182E+02
DAV:   7    -0.515437473747E+03    0.97721E+02   -0.23959E+02 66470   0.409E+02    0.116E+02
DAV:   8    -0.489512276433E+03    0.25925E+02   -0.10147E+02 68360   0.384E+02    0.105E+02
DAV:   9    -0.487592481590E+03    0.19198E+01   -0.39805E+01 78370   0.897E+01    0.238E+01
DAV:  10    -0.487410264758E+03    0.18222E+00   -0.17807E+01 74570   0.982E+01    0.215E+01
DAV:  11    -0.486386792164E+03    0.10235E+01   -0.49278E+00 78770   0.482E+01    0.101E+01
DAV:  12    -0.486885249575E+03   -0.49846E+00   -0.23227E+00 80220   0.386E+01    0.968E+00
DAV:  13    -0.486448160293E+03    0.43709E+00   -0.13250E+00 76470   0.307E+01    0.572E+00
DAV:  14    -0.486449936562E+03   -0.17763E-02   -0.18394E-01 76830   0.879E+00    0.115E+00
DAV:  15    -0.486457158435E+03   -0.72219E-02   -0.25834E-02 81390   0.154E+00    0.131E+00
DAV:  16    -0.486459227601E+03   -0.20692E-02   -0.26198E-02 76170   0.395E+00    0.101E+00
DAV:  17    -0.486458399440E+03    0.82816E-03   -0.13574E-02 76890   0.221E+00    0.398E-01
DAV:  18    -0.486459125324E+03   -0.72588E-03   -0.29970E-03 78660   0.837E-01    0.394E-01
DAV:  19    -0.486459244221E+03   -0.11890E-03   -0.61025E-04 76490   0.342E-01    0.287E-01
DAV:  20    -0.486459258859E+03   -0.14639E-04   -0.53757E-04 72310   0.410E-01    0.238E-01
DAV:  21    -0.486459486591E+03   -0.22773E-03   -0.81708E-04 74810   0.570E-01    0.222E-01
DAV:  22    -0.486459656698E+03   -0.17011E-03   -0.41059E-04 69220   0.401E-01    0.186E-01
DAV:  23    -0.486459748294E+03   -0.91596E-04   -0.12682E-04 62400   0.234E-01    0.154E-01
DAV:  24    -0.486460148096E+03   -0.39980E-03   -0.31097E-03 80660   0.123E+00    0.158E-01
DAV:  25    -0.486460418045E+03   -0.26995E-03   -0.34222E-03 79980   0.121E+00    0.136E-01
DAV:  26    -0.486460532288E+03   -0.11424E-03   -0.81299E-04 75110   0.548E-01    0.707E-02
DAV:  27    -0.486460562884E+03   -0.30596E-04   -0.16050E-04 62770   0.263E-01    0.909E-02
DAV:  28    -0.486460584425E+03   -0.21541E-04   -0.67968E-04 76590   0.549E-01    0.672E-02
DAV:  29    -0.486460600228E+03   -0.15803E-04   -0.85519E-05 58580   0.138E-01    0.694E-02
DAV:  30    -0.486460601579E+03   -0.13508E-05   -0.10469E-05 35380   0.638E-02
   1 F= -.48646060E+03 E0= -.48644111E+03  d E =-.389880E-01  mag=     0.0964

CoRe5, as DFT relaxed it:
P21/m; a 5.412, b 4.357, c 7.183, α 90.0, β 100.8, γ 90.0
Co 2e 0.278 0.750 0.613
Re 2e 0.949 0.750 0.285
Re 2e 0.608 0.750 0.937
Re 2e 0.778 0.750 0.610
Re 2e 0.111 0.750 0.939
Re 2e 0.445 0.750 0.286
Co has 12 neighbours at 2.65–2.71 Å; Re has 12 neighbours at 2.65–2.82 Å.

The relaxation of CoRe5 on the coarser k-mesh, printed by the script:
step   energy/eV  volume/Å³  force/(eV/Å)  pressure/GPa  cycles
   1  -566.38778    167.619        0.2191        -2.411      47
   2  -566.40229    166.466        0.0252         0.215      17
   3  -566.40289     166.56        0.0077         0.033      18
   4  -566.39401     166.56        0.1362        -0.014      40
   5   -566.3994    166.497         0.021          0.07      12
   6  -566.39952     166.53        0.0072        -0.187      19
   7  -566.39964    166.467        0.0059         0.168      16
   8  -566.39605    166.467        0.1354         0.132       5
   9  -566.40247    166.556        0.0261        -0.087      14
  10  -566.40248    166.519        0.0046         0.087      19
  11  -566.39425    166.519        0.1326         0.039      53
  12  -566.39943    166.483        0.0209        -0.209      15
  13  -566.39968    166.378        0.0082         0.088      18

VASP's OSZICAR for CoRe5, on the final 8×6×5 k-mesh:
       N       E                     dE             d eps       ncg     rms          rms(c)
DAV:   1    -0.566421175156E+03   -0.56642E+03   -0.47660E-04 59260   0.177E-01    0.514E-02
DAV:   2    -0.566421162107E+03    0.13049E-04   -0.21197E-05 30750   0.133E-01    0.111E-02
DAV:   3    -0.566421162625E+03   -0.51759E-06   -0.26717E-06 26410   0.350E-02    0.794E-03
DAV:   4    -0.566421162574E+03    0.50113E-07   -0.35820E-06 25330   0.181E-02    0.599E-03
DAV:   5    -0.566421162782E+03   -0.20790E-06   -0.11297E-06 24300   0.264E-02
   1 F= -.56642116E+03 E0= -.56639936E+03  d E =-.435961E-01  mag=     1.5624

CoRe7, as DFT relaxed it:
Pmmn (origin choice 1); a 4.381, b 5.434, c 9.436, α 90.0, β 90.0, γ 90.0
Co 2a 0.000 0.000 0.584
Re 2b 0.000 0.500 0.082
Re 4e 0.000 0.753 0.340
Re 2a 0.000 0.000 0.084
Re 4e 0.500 0.747 0.174
Re 2b 0.000 0.500 0.582
Co has 12 neighbours at 2.65–2.72 Å; Re has 12 neighbours at 2.65–2.80 Å.

The relaxation of CoRe7 on the coarser k-mesh, printed by the script:
step   energy/eV  volume/Å³  force/(eV/Å)  pressure/GPa  cycles
   1  -781.65147    226.539        0.3271        -2.897      28
   2  -781.68473    224.706         0.025          0.22      18
   3  -781.68533    224.817        0.0086        -0.082      19
   4  -781.68569    224.776        0.0083          0.07      24
   5  -781.70207    224.776        0.2146        -0.144      17
   6  -781.71487    224.659         0.019         -0.06      19
   7  -781.71557     224.62        0.0069         0.074      20

VASP's OSZICAR for CoRe7, on the final 8×6×4 k-mesh:
       N       E                     dE             d eps       ncg     rms          rms(c)
DAV:   1    -0.784267091647E+03   -0.78427E+03   -0.13836E+01 30144   0.574E+01    0.779E+01
DAV:   2    -0.838306179197E+03   -0.54039E+02   -0.10977E+02 31704   0.361E+02    0.998E+01
DAV:   3    -0.784080742271E+03    0.54225E+02   -0.48416E+01 32184   0.107E+02    0.714E+01
DAV:   4    -0.789386135316E+03   -0.53054E+01   -0.42476E+01 28408   0.106E+02    0.171E+01
DAV:   5    -0.786024298725E+03    0.33618E+01   -0.44017E+01 31416   0.743E+01    0.261E+01
DAV:   6    -0.781435790364E+03    0.45885E+01   -0.10891E+01 32360   0.766E+01    0.785E+00
DAV:   7    -0.781777547444E+03   -0.34176E+00   -0.21513E+00 28680   0.556E+00    0.104E+01
DAV:   8    -0.781775380214E+03    0.21672E-02   -0.15176E-01 33000   0.432E+00    0.589E+00
DAV:   9    -0.781757512354E+03    0.17868E-01   -0.84833E-02 27664   0.290E+00    0.646E+00
DAV:  10    -0.781753485108E+03    0.40272E-02   -0.40000E-02 29928   0.131E+00    0.206E+00
DAV:  11    -0.781750954858E+03    0.25303E-02   -0.98477E-03 29744   0.200E+00    0.140E+00
DAV:  12    -0.781751006288E+03   -0.51430E-04   -0.78786E-04 30696   0.266E-01    0.132E+00
DAV:  13    -0.781750911037E+03    0.95252E-04   -0.56630E-04 28088   0.230E-01    0.851E-01
DAV:  14    -0.781750659135E+03    0.25190E-03   -0.64352E-04 30408   0.353E-01    0.614E-01
DAV:  15    -0.781750619900E+03    0.39235E-04   -0.16496E-04 27088   0.966E-02    0.355E-01
DAV:  16    -0.781750623370E+03   -0.34699E-05   -0.18880E-04 29936   0.167E-01    0.109E-01
DAV:  17    -0.781750605692E+03    0.17678E-04   -0.51116E-05 19640   0.163E-01    0.736E-02
DAV:  18    -0.781750603760E+03    0.19323E-05   -0.65546E-06 12312   0.366E-02
   1 F= -.78175060E+03 E0= -.78171564E+03  d E =-.699247E-01

Co, as DFT relaxed it:
P-3m1; a 2.460, b 2.460, c 4.015, α 90.0, β 90.0, γ 120.0
Co 2d 0.667 0.333 0.256
Co has 12 neighbours at 2.42–2.50 Å.

The relaxation of Co on the coarser k-mesh, printed by the script:
step  energy/eV  volume/Å³  force/(eV/Å)  pressure/GPa  cycles
   1  -27.81678     21.295        0.2384        -2.061      23
   2  -27.81894     20.832         0.022         2.049      13
   3  -27.82085     21.058        0.0272        -0.186      17
   4  -27.82104     21.047        0.0036         0.623      13
   5  -27.82094      21.08        0.0288        -0.608      14
   6  -27.82096     21.063        0.0008         0.347      13
   7  -27.80454     21.063        0.0337        -0.375      21
   8  -27.80013     20.644        0.0733         3.964      15
   9  -27.80467     21.035        0.0047        -0.242      17

VASP's OSZICAR for Co, on the final 15×15×8 k-mesh:
       N       E                     dE             d eps       ncg     rms          rms(c)
DAV:   1     0.542810407512E+03    0.54281E+03   -0.19613E+04 40176   0.372E+03
DAV:   2     0.578034607374E+01   -0.53703E+03   -0.49980E+03 45992   0.114E+03
DAV:   3    -0.413653131757E+02   -0.47146E+02   -0.46683E+02 47976   0.383E+02
DAV:   4    -0.427752914178E+02   -0.14100E+01   -0.14097E+01 38336   0.372E+01
DAV:   5    -0.428303330942E+02   -0.55042E-01   -0.55036E-01 38184   0.741E+00
DAV:   6    -0.428361633777E+02   -0.58303E-02   -0.58303E-02 38880   0.357E+00    0.205E+01
DAV:   7    -0.272038126930E+02    0.15632E+02   -0.11309E+01 31280   0.224E+02    0.426E+00
DAV:   8    -0.277062860555E+02   -0.50247E+00   -0.14578E+00 44776   0.180E+01    0.313E+00
DAV:   9    -0.277896301923E+02   -0.83344E-01   -0.36732E-01 47184   0.216E+01    0.136E+00
DAV:  10    -0.278013631528E+02   -0.11733E-01   -0.65174E-02 35704   0.148E+01    0.559E-01
DAV:  11    -0.278062913282E+02   -0.49282E-02   -0.12430E-02 45296   0.305E+00    0.386E-01
DAV:  12    -0.278065571155E+02   -0.26579E-03   -0.34258E-03 44648   0.307E+00    0.168E-01
DAV:  13    -0.278078088370E+02   -0.12517E-02   -0.35602E-03 43568   0.253E+00    0.206E-01
DAV:  14    -0.278079613900E+02   -0.15255E-03   -0.74533E-04 48768   0.102E+00    0.148E-01
DAV:  15    -0.278080765772E+02   -0.11519E-03   -0.70654E-04 45792   0.865E-01    0.550E-02
DAV:  16    -0.278081233396E+02   -0.46762E-04   -0.69106E-05 48896   0.322E-01    0.239E-02
DAV:  17    -0.278081484751E+02   -0.25136E-04   -0.45223E-05 43520   0.258E-01    0.209E-02
DAV:  18    -0.278081605575E+02   -0.12082E-04   -0.59608E-06 44096   0.973E-02    0.741E-03
DAV:  19    -0.278081619514E+02   -0.13938E-05   -0.18554E-06 27424   0.726E-02    0.222E-03
DAV:  20    -0.278081610414E+02    0.90994E-06   -0.34094E-07 17728   0.239E-02    0.153E-03
DAV:  21    -0.278081601136E+02    0.92782E-06   -0.10308E-07 14680   0.144E-02    0.936E-04
DAV:  22    -0.278081602707E+02   -0.15712E-06   -0.84906E-08 14504   0.147E-02
   1 F= -.27808160E+02 E0= -.27804670E+02  d E =-.698059E-02  mag=     3.4371

The lowest states of the two searches for CoRe6, in the potential:
group  atoms  Å³/atom  meV/atom
P21/m     14    14.10       0.0
P21/m     14    14.10       0.0
Pm        28    14.10       0.5
P-1       28    14.09       0.5
Pm        28    14.10       0.5
P21/m     28    14.09       0.6
P21/m     14    14.10       3.3
P-1       28    14.10       3.9
Pm        28    14.10       4.0
Pm        28    14.11       4.3
Pm        28    14.10       4.9
P63/m     14    14.12       5.0

The lowest of them:
P21/m; a 7.210, b 4.379, c 7.214, α 90.0, β 120.0, γ 90.0
Co 2e 0.307 0.750 0.760
Re 2e 0.030 0.750 0.904
Re 2e 0.832 0.250 0.661
Re 2e 0.119 0.250 0.527
Re 2e 0.453 0.750 0.185
Re 2e 0.269 0.250 0.954
Re 2e 0.592 0.750 0.625
Co has 12 neighbours at 2.68–2.71 Å; Re has 12 neighbours at 2.66–2.81 Å.

The lowest states of the two searches for CoRe7, in the potential:
group  atoms  Å³/atom  meV/atom
Pmmn      16    14.16       0.0
Pmmn      16    14.16       0.0
Cmcm      16    14.16       0.4
Cmcm      16    14.17       4.5
Ama2      32    14.17       4.9
P21/m     16    14.17       5.0
P21/m     16    14.17       5.0
Pm        32    14.17       5.7
Amm2      32    14.18       6.5
Amm2      32    14.18       6.5
C2/m      16    14.17       7.0
Cmcm      16    14.18       7.5

The lowest of them:
Pmmn (origin choice 1); a 4.387, b 5.463, c 9.453, α 90.0, β 90.0, γ 90.0
Co 2a 0.000 0.000 0.584
Re 2b 0.000 0.500 0.083
Re 4e 0.000 0.752 0.340
Re 2a 0.000 0.000 0.084
Re 4e 0.500 0.749 0.173
Re 2b 0.000 0.500 0.582
Co has 12 neighbours at 2.67–2.73 Å; Re has 12 neighbours at 2.67–2.79 Å.

The lowest states of the two searches for CoRe5, in the potential:
group  atoms  Å³/atom  meV/atom
P21/m     12    13.97       0.0
P21/m     12    13.97       0.0
P21/m     24    13.98       5.0
Pm        24    13.98       5.8
P21/m     24    13.99       6.1
P21/m     24    13.99       7.9
Pm        24    13.99       8.0
Amm2      18    13.99       9.7
Pm        24    14.00      10.7
Pm        24    14.00      10.8
Pm        24    13.99      11.1
P21/m     12    13.99      11.3

The lowest of them:
P21/m; a 5.437, b 4.363, c 7.196, α 90.0, β 100.9, γ 90.0
Co 2e 0.278 0.750 0.613
Re 2e 0.948 0.750 0.284
Re 2e 0.608 0.750 0.937
Re 2e 0.778 0.750 0.610
Re 2e 0.111 0.750 0.939
Re 2e 0.444 0.750 0.285
Co has 12 neighbours at 2.66–2.72 Å; Re has 12 neighbours at 2.66–2.81 Å.

The lowest states of the two searches for CoRe3, in the potential:
group    atoms  Å³/atom  meV/atom
P63/mmc      8    13.57       0.0
P63/mmc      8    13.57       0.0
Cmcm        16    13.59       4.0
Pmmn         8    13.60       6.4
Pmmn         8    13.60       6.4
Pm          24    13.61      18.3
Amm2        24    13.61      18.6
Pm          32    13.62      19.7
Cmcm        16    13.61      20.0
Pm          32    13.61      21.0
Pmm2        32    13.61      21.5
Pm          24    13.62      22.5

The lowest of them:
P63/mmc; a 5.386, b 5.386, c 4.322, α 90.0, β 90.0, γ 120.0
Co 2d 0.667 0.333 0.250
Re 6h 0.167 0.833 0.250
Co has 12 neighbours at 2.66–2.69 Å; Re has 12 neighbours at 2.66–2.69 Å.

The lowest states of the two searches for CoRe2, in the potential:
group  atoms  Å³/atom  meV/atom
P21/m     12    13.22       0.0
Pm        24    13.23       3.2
Pm        24    13.24       7.7
P21/m     12    13.25       9.5
Pm        24    13.25      10.7
Pm        24    13.25      11.1
Pm        24    13.25      13.3
Pm        24    13.25      14.6
Pm        24    13.25      16.4
Pm        18    13.26      17.3
Pm        24    13.26      18.3
Pm        24    13.26      19.0

The lowest of them:
P21/m; a 5.349, b 4.283, c 7.048, α 90.0, β 100.8, γ 90.0
Co 2e 0.557 0.750 0.228
Co 2e 0.111 0.250 0.453
Re 2e 0.722 0.750 0.886
Re 2e 0.949 0.250 0.772
Re 2e 0.223 0.750 0.890
Re 2e 0.385 0.750 0.552
Co has 12 neighbours at 2.56–2.72 Å; Re has 12 neighbours at 2.56–2.72 Å.

The lowest states of the two searches for CoRe, in the potential:
group  atoms  Å³/atom  meV/atom
Pmma       4    12.41       0.0
Pmma       4    12.41       0.0
Pnma      24    12.44       2.6
Pnma      24    12.44       2.6
Pnma      16    12.45       5.7
Pnma      16    12.45       5.7
P21/m     24    12.47      10.9
P21/m     24    12.47      10.9
Pm        32    12.47      16.1
Pm        24    12.48      17.4
Pm        24    12.48      19.2
Pnma       8    12.51      19.5

The lowest of them:
Pmma; a 4.187, b 2.618, c 4.532, α 90.0, β 90.0, γ 90.0
Co 2f 0.250 0.500 0.160
Re 2e 0.250 0.000 0.673
Co has 12 neighbours at 2.54–2.67 Å; Re has 12 neighbours at 2.56–2.67 Å.

The lowest states of the two searches for Co3Re, in the potential:
group    atoms  Å³/atom  meV/atom
Pmmn         8    11.33       0.0
Pmmn         8    11.33       0.0
Pm          24    11.57       7.5
P21/m       16    11.44       9.6
P21/m       16    11.44       9.6
Pm          32    11.43      11.7
Pmma        16    11.65      12.3
Pm          16    11.45      12.5
P21/m       16    11.55      13.4
Pmmn        16    11.57      13.5
Cm          32    11.40      14.1
P63/mmc      8    11.30      14.7

The lowest of them:
Pmmn (origin choice 1); a 4.076, b 5.061, c 4.394, α 90.0, β 90.0, γ 90.0
Co 2a 0.500 0.500 0.672
Co 4e 0.000 0.251 0.835
Re 2b 0.500 0.000 0.664
Co has 12 neighbours at 2.50–2.56 Å; Re has 12 neighbours at 2.51–2.54 Å.

The lowest states of the two searches for Re3Au, in the potential:
group  atoms  Å³/atom  meV/atom
P3m1      16    15.19       0.0
P-3m1     16    15.20       0.7
Cm        16    15.20       3.6
R3m       16    15.20       4.4
R3m       16    15.20       6.6
P3m1      16    15.19       7.1
P3m1      24    15.19      17.3
R3m       24    15.19      18.0
Cm        24    15.20      18.4
P3m1      24    15.20      20.7
Cm        24    15.20      21.1
R3m       24    15.20      23.1

The lowest of them:
P1; a 2.777, b 2.777, c 36.392, α 90.0, β 90.0, γ 60.0
Re 0.128 0.008 0.227
Re 0.795 0.674 0.169
Re 0.795 0.674 0.290
Re 0.128 0.006 0.350
Re 0.128 0.005 0.472
Re 0.795 0.672 0.411
Re 0.795 0.671 0.533
Re 0.128 0.004 0.594
Re 0.128 0.002 0.715
Re 0.795 0.669 0.655
Re 0.129 0.001 0.836
Re 0.795 0.669 0.778
Au 0.796 0.671 0.036
Au 0.129 0.007 0.104
Au 0.464 0.334 0.968
Au 0.796 0.667 0.901
Re has 12 neighbours at 2.65–2.86 Å; Au has 12 neighbours at 2.78–2.95 Å.

The lowest states of the two searches for Re7Au, in the potential:
group  atoms  Å³/atom  meV/atom
Pmmn      16    14.80       0.0
Pmmn      16    14.80       0.0
Pm        24    14.80       5.0
Pmma      16    14.86       5.9
Pmma      16    14.86       5.9
Pm        24    14.80       8.1
P21/m     16    14.79       8.8
Cmcm      16    14.80       9.0
Pm        24    14.83       9.3
Pmm2      32    14.80      10.0
Pm        24    14.80      11.4
Pm        24    14.79      12.2

The lowest of them:
Pmmn (origin choice 1); a 4.431, b 5.556, c 9.622, α 90.0, β 90.0, γ 90.0
Re 2a 0.000 0.000 0.408
Re 2b 0.000 0.500 0.918
Re 4e 0.500 0.255 0.834
Re 4e 0.500 0.759 0.329
Re 2a 0.000 0.000 0.917
Au 2b 0.000 0.500 0.417
Re has 12 neighbours at 2.68–2.91 Å; Au has 12 neighbours at 2.77–2.80 Å.

The lowest states of the two searches for CoAu, in the potential:
group  atoms  Å³/atom  meV/atom
Pm        40    14.01       0.0
Pm        40    14.01       0.2
Pmm2      40    14.00       0.2
Pm        40    14.00       0.6
Pm        40    14.02       0.8
Amm2      40    14.01       1.3
Cmmm      12    14.03       6.5
Pmma      12    14.04       9.0
Pm        30    14.04      14.0
C2/m      36    14.04      15.8
Pm        30    14.07      16.0
Pm        20    14.04      16.5

The lowest of them:
Pm; a 5.710, b 2.799, c 35.181, α 90.0, β 94.5, γ 90.0
Co 1a 0.844 0.000 0.115
Co 1a 0.749 0.000 0.034
Co 1b 0.017 0.500 0.999
Co 1b 0.557 0.500 0.080
Co 1a 0.212 0.000 0.953
Co 1a 0.192 0.000 0.882
Co 1a 0.027 0.000 0.553
Co 1b 0.792 0.500 0.508
Co 1b 0.930 0.500 0.915
Co 1b 0.940 0.500 0.839
Co 1a 0.372 0.000 0.221
Co 1a 0.289 0.000 0.113
Co 1a 0.297 0.000 0.038
Co 1b 0.482 0.500 0.993
Co 1b 0.034 0.500 0.071
Co 1a 0.743 0.000 0.960
Co 1a 0.675 0.000 0.872
Co 1b 0.217 0.500 0.508
Co 1b 0.479 0.500 0.918
Co 1b 0.385 0.500 0.839
Au 1a 0.978 0.000 0.454
Au 1a 0.922 0.000 0.336
Au 1a 0.854 0.000 0.221
Au 1b 0.697 0.500 0.396
Au 1b 0.635 0.500 0.277
Au 1b 0.584 0.500 0.162
Au 1a 0.136 0.000 0.785
Au 1a 0.082 0.000 0.669
Au 1b 0.855 0.500 0.728
Au 1b 0.809 0.500 0.608
Au 1a 0.481 0.000 0.460
Au 1a 0.420 0.000 0.337
Au 1b 0.204 0.500 0.396
Au 1b 0.148 0.500 0.276
Au 1b 0.103 0.500 0.168
Au 1a 0.641 0.000 0.791
Au 1a 0.581 0.000 0.667
Au 1a 0.525 0.000 0.551
Au 1b 0.365 0.500 0.728
Au 1b 0.297 0.500 0.608
Co has 11 to 13 neighbours at 2.40–2.96 Å; Au has 12 or 13 neighbours at 2.63–3.20 Å.
